# A search for the first reaction for S2: K3TaNbRuO9

Its self-consistent runs, the preliminary ones and those for corrections included. Energies and band edges depend on the cutoff and k-points, and different programs and functionals share no zero
| Program | Functional | Cutoff (eV) | Cell | Å³/atom | k-points | Energy (eV) | Pressure (GPa) | Largest force (eV/Å) |
| --- | --- | --- | --- | --- | --- | --- | --- | --- |
| VASP | r2scan+rvv10 (spin) | 500 | K1Nb1O3 | 13.095 | 16 | −65.56003 |  | 0.2388 |
| VASP | r2scan+rvv10 | 600 | K1Nb1O3 | 12.877 | 12 | −65.57891 | 0.092 | 0.0191 |
| VASP | r2scan+rvv10 | 600 | K1Nb1O3 | 12.877 | 58 | −65.58123 | 0.087 | 0.0522 |
| VASP | r2scan+rvv10 (spin) | 500 | K4Ru4O12 | 12.959 | 8 | −230.00231 |  | 1.0168 |
| VASP | r2scan+rvv10 | 600 | K4Ru4O12 | 12.900 | 8 | −230.11108 | −0.011 | 0.0075 |
| VASP | r2scan+rvv10 | 600 | K4Ru4O12 | 12.900 | 21 | −230.07662 | 0.029 | 0.0884 |
| VASP | r2scan+rvv10 (spin) | 500 | K4Ru4O12 | 12.900 | 10 | −229.99069 |  | 0.1852 |
| VASP | r2scan+rvv10 | 500 | K4Ru4O12 | 12.900 | 10 | −229.99069 |  | 0.1873 |
| VASP | r2scan+rvv10 (spin) | 500 | K4Ru4O12 | 12.900 | 10 | −230.72428 |  | 1.0348 |
| VASP | r2scan+rvv10 (spin) | 500 | K4Ru4O12 | 12.900 | 10 | −230.32019 |  | 1.1472 |
| VASP | r2scan+rvv10 (spin) | 500 | K4Ru4O12 | 12.900 | 10 | −229.99069 |  | 0.1865 |
| VASP | r2scan+rvv10 (spin) | 500 | K8Ru8O24 | 12.900 | 16 | −460.47542 |  | 1.5211 |
| VASP | r2scan+rvv10 | 500 | K4Ru4O12 | 12.900 | 14 | −230.01980 |  | 0.0838 |
| VASP | r2scan+rvv10 (spin) | 500 | K8Ru8O24 | 12.900 | 16 | −460.03873 |  | 0.0813 |
| VASP | r2scan+rvv10 (spin) | 600 | K4Ru4O12 | 12.961 | 8 | −230.53245 | −0.061 | 0.0338 |
| VASP | r2scan+rvv10 (spin) | 600 | K4Ru4O12 | 12.995 | 6 | −230.86012 | −0.007 | 0.0162 |
| VASP | r2scan+rvv10 (spin) | 600 | K8Ru8O24 | 13.038 | 6 | −460.95816 | 0.028 | 0.0076 |
| VASP | r2scan+rvv10 (spin) | 500 | K1Ta1O3 | 12.738 | 10 | −91.10489 |  | 0.0000 |
| VASP | r2scan+rvv10 | 600 | K1Ta1O3 | 12.627 | 8 | −91.10720 | 0.061 | 0.0000 |
| VASP | r2scan+rvv10 | 600 | K1Ta1O3 | 12.627 | 28 | −91.11709 | 0.030 | 0.0000 |
| VASP | r2scan+rvv10 | 600 | C1O2 | 650.000 | 1 | −25.19197 | −0.000 | 0.0070 |
| VASP | r2scan+rvv10 | 600 | C1O2 | 650.000 | 1 | −25.19197 | −0.000 | 0.0072 |
| VASP | r2scan+rvv10 (spin) | 500 | C4O8 | 17.268 | 4 | −101.83379 |  | 0.3835 |
| VASP | r2scan+rvv10 | 600 | C4O8 | 13.412 | 4 | −102.13508 | −0.073 | 0.0234 |
| VASP | r2scan+rvv10 | 600 | C4O8 | 13.446 | 4 | −102.13466 | −0.009 | 0.0006 |
| VASP | r2scan+rvv10 | 600 | C4O8 | 13.446 | 15 | −102.13500 | −0.185 | 0.0004 |
| VASP | r2scan+rvv10 (spin) | 500 | C4O8 | 14.733 | 6 | −102.00402 |  | 0.3249 |
| VASP | r2scan+rvv10 | 600 | C4O8 | 13.441 | 4 | −102.13432 | −0.038 | 0.0099 |
| VASP | r2scan+rvv10 | 600 | C4O8 | 13.441 | 15 | −102.13514 | −0.208 | 0.0097 |
| VASP | r2scan+rvv10 (spin) | 500 | C2O4 | 14.759 | 18 | −50.96311 |  | 0.3321 |
| VASP | r2scan+rvv10 | 600 | C2O4 | 13.429 | 15 | −51.01568 | −0.078 | 0.0307 |
| VASP | r2scan+rvv10 | 600 | C2O4 | 13.429 | 60 | −51.01582 | −0.232 | 0.0301 |
| VASP | r2scan+rvv10 (spin) | 500 | K4O10C4 | 13.971 | 10 | −162.16899 |  | 0.1249 |
| VASP | r2scan+rvv10 | 600 | K4O10C4 | 13.533 | 8 | −162.25311 | 0.023 | 0.0186 |
| VASP | r2scan+rvv10 | 600 | K4O10C4 | 13.533 | 30 | −162.25298 | −0.074 | 0.0182 |
| VASP | r2scan+rvv10 (spin) | 500 | K2Ru7O18 | 11.941 | 10 | −327.87799 |  | 1.1035 |
| VASP | r2scan+rvv10 (spin) | 600 | K2Ru7O18 | 11.774 | 19 | −328.24177 | 0.003 | 0.0096 |
| VASP | r2scan+rvv10 | 500 | K2Ru7O18 | 11.774 | 26 | −327.07480 |  | 0.9957 |
| VASP | r2scan+rvv10 (spin) | 500 | K2Ru7O18 | 11.774 | 26 | −328.14297 |  | 0.0239 |
| VASP | r2scan+rvv10 (spin) | 500 | K2Ru7O18 | 11.774 | 26 | −327.67301 |  | 0.6352 |
| VASP | r2scan+rvv10 (spin) | 500 | K2Ru7O18 | 11.774 | 26 | −328.14297 |  | 0.0256 |
| VASP | r2scan+rvv10 (spin) | 500 | K2Ru7O18 | 11.774 | 26 | −327.67303 |  | 0.6359 |
| VASP | r2scan+rvv10 (spin) | 500 | K2Ru7O18 | 11.774 | 26 | −328.14298 |  | 0.0244 |
| VASP | r2scan+rvv10 (spin) | 500 | K2Ru7O18 | 11.774 | 26 | −328.14298 |  | 0.0252 |
| VASP | r2scan+rvv10 (spin) | 500 | K2Ru7O18 | 11.774 | 26 | −327.65287 |  | 0.6490 |
| VASP | r2scan+rvv10 | 600 | K2Ru7O18 | 11.773 | 19 | −327.48418 | 0.049 | 0.0387 |
| VASP | r2scan+rvv10 (spin) | 600 | K2Ru7O18 | 11.774 | 86 | −328.24014 | 0.024 | 0.0141 |
| VASP | r2scan+rvv10 | 600 | K2Ru7O18 | 11.773 | 86 | −327.47305 | 0.000 | 0.0650 |
| VASP | r2scan+rvv10 (spin) | 500 | K4Ta8O22 | 12.392 | 4 | −669.77769 |  | 0.0743 |
| VASP | r2scan+rvv10 | 600 | K4Ta8O22 | 12.300 | 4 | −669.82407 | 0.037 | 0.0143 |
| VASP | r2scan+rvv10 | 600 | K4Ta8O22 | 12.300 | 10 | −669.82585 | 0.022 | 0.0150 |
| VASP | r2scan+rvv10 (spin) | 500 | Ru4O10 | 10.544 | 13 | −171.80389 |  | 0.5710 |
| VASP | r2scan+rvv10 | 600 | Ru4O10 | 10.347 | 18 | −171.86504 | 0.037 | 0.0205 |
| VASP | r2scan+rvv10 (spin) | 500 | Ru4O10 | 10.347 | 31 | −171.81073 |  | 0.0675 |
| VASP | r2scan+rvv10 | 500 | Ru4O10 | 10.347 | 31 | −171.80971 |  | 0.0673 |
| VASP | r2scan+rvv10 (spin) | 500 | Ru4O10 | 10.347 | 31 | −172.20080 |  | 0.1782 |
| VASP | r2scan+rvv10 (spin) | 500 | Ru4O10 | 10.347 | 31 | −171.80971 |  | 0.0677 |
| VASP | r2scan+rvv10 (spin) | 500 | Ru4O10 | 10.347 | 31 | −171.90405 |  | 0.4392 |
| VASP | r2scan+rvv10 (spin) | 500 | Ru8O20 | 10.347 | 18 | −343.92284 |  | 0.3127 |
| VASP | r2scan+rvv10 (spin) | 600 | Ru4O10 | 10.450 | 18 | −172.28284 | 0.112 | 0.0060 |
| VASP | r2scan+rvv10 (spin) | 600 | Ru4O10 | 10.450 | 104 | −172.28425 | 0.042 | 0.0163 |
| VASP | r2scan+rvv10 (spin) | 500 | K2Ru2O8 | 16.404 | 8 | −127.03482 |  | 0.1251 |
| VASP | r2scan+rvv10 (spin) | 600 | K2Ru2O8 | 16.174 | 9 | −127.07695 | 0.004 | 0.0119 |
| VASP | r2scan+rvv10 | 500 | K2Ru2O8 | 16.174 | 14 | −126.78544 |  | 0.1192 |
| VASP | r2scan+rvv10 (spin) | 500 | K2Ru2O8 | 16.174 | 14 | −127.06001 |  | 0.0032 |
| VASP | r2scan+rvv10 (spin) | 500 | K2Ru2O8 | 16.174 | 14 | −127.06931 |  | 0.0750 |
| VASP | r2scan+rvv10 (spin) | 500 | K4Ru4O16 | 16.174 | 36 | −254.12873 |  | 0.0571 |
| VASP | r2scan+rvv10 (spin) | 500 | K2Ru2O8 | 16.174 | 24 | −127.06079 |  | 0.0029 |
| VASP | r2scan+rvv10 (spin) | 500 | K2Ru2O8 | 16.171 | 24 | −127.05315 |  | 0.5660 |
| VASP | r2scan+rvv10 (spin) | 500 | K2Ru2O8 | 16.174 | 14 | −127.05868 |  | 0.0031 |
| VASP | r2scan+rvv10 (spin) | 500 | K2Ru2O8 | 16.171 | 24 | −127.04022 |  | 0.5780 |
| VASP | r2scan+rvv10 (spin) | 500 | K2Ru2O8 | 16.171 | 24 | −127.06843 |  | 0.5458 |
| VASP | r2scan+rvv10 (spin) | 500 | K2Ru2O8 | 16.171 | 24 | −127.04421 |  | 0.5519 |
| VASP | r2scan+rvv10 (spin) | 600 | K2Ru2O8 | 16.190 | 14 | −127.09399 | 0.027 | 0.0192 |
| VASP | r2scan+rvv10 (spin) | 600 | K2Ru2O8 | 16.174 | 24 | −127.08835 | 0.026 | 0.0765 |
| VASP | r2scan+rvv10 (spin) | 600 | K2Ru2O8 | 16.190 | 40 | −127.09384 | 0.002 | 0.0199 |
| VASP | r2scan+rvv10 (spin) | 500 | K2Ru2O8 | 16.190 | 26 | −127.05558 |  | 0.0538 |
| VASP | r2scan+rvv10 (spin) | 500 | K2Ru2O8 | 16.190 | 26 | −127.07332 |  | 0.0164 |
| VASP | r2scan+rvv10 (spin) | 500 | K4Ru4O16 | 16.190 | 23 | −254.13424 |  | 0.0305 |
| VASP | r2scan+rvv10 (spin) | 500 | K2Ru2O8 | 16.190 | 32 | −127.05377 |  | 0.0521 |
| VASP | r2scan+rvv10 (spin) | 500 | K2Ta1Nb1O6 | 12.782 | 12 | −156.63288 |  | 0.0736 |
| VASP | r2scan+rvv10 | 600 | K2Ta1Nb1O6 | 12.655 | 9 | −156.63969 | 0.014 | 0.0073 |
| VASP | r2scan+rvv10 | 600 | K2Ta1Nb1O6 | 12.655 | 30 | −156.66327 | 0.000 | 0.0042 |
| VASP | r2scan+rvv10 (spin) | 500 | K4Nb20O52 | 13.663 | 4 | −1072.39743 |  | 0.2212 |
| VASP | r2scan+rvv10 | 600 | K4Nb20O52 | 13.397 | 3 | −1072.79423 | 0.070 | 0.0166 |
| VASP | r2scan+rvv10 | 600 | K4Nb20O52 | 13.397 | 12 | −1072.79999 | 0.086 | 0.0143 |
| VASP | r2scan+rvv10 (spin) | 500 | K4Ta3Nb1O12 | 12.767 | 5 | −338.87024 |  | 0.0249 |
| VASP | r2scan+rvv10 | 600 | K4Ta3Nb1O12 | 12.642 | 4 | −338.79997 | 0.046 | 0.0093 |
| VASP | r2scan+rvv10 | 600 | K4Ta3Nb1O12 | 12.642 | 16 | −338.89680 | 0.005 | 0.0047 |
